# Phonons of SbI3 in DFT: Bi3SbW3I32

Calculated with VASP (r²SCAN+rVV10) and phonopy.

## The displacements

| Run | Atom | Displacement (Å) | Energy above the undisplaced cell (meV) | Restoring force over displacement (eV/Å²) | Electronic steps |
| --- | --- | --- | --- | --- | --- |
| 1 | Sb 1 | 0.0135 −0.0078 0.0126 | 0.90 | 5.304 | 11 |
| 2 | I 9 | 0.0135 −0.0078 0.0126 | 0.31 | 1.346 | 11 |
| 3 | I 9 | −0.0135 −0.0078 0.0126 | 0.56 | 2.806 | 11 |
| 4 | I 9 | −0.0000 −0.0156 −0.0126 | 0.97 | 4.532 | 11 |
| 5 | Sb 1 | −0.0135 0.0078 −0.0126 | 1.23 | 5.299 | 11 |
| 6 | I 9 | −0.0135 0.0078 −0.0126 | 0.23 | 1.400 | 11 |
| 7 | I 9 | 0.0135 0.0078 −0.0126 | 0.59 | 2.975 | 11 |
| 8 | I 9 | 0.0000 0.0156 0.0126 | 0.79 | 4.303 | 11 |

## The run that the report quotes

```
DAV:   5    -0.798621944399E+03   -0.10555E-02   -0.49213E-03  5120   0.755E-01    0.282E-01
DAV:   6    -0.798620708137E+03    0.12363E-02   -0.18623E-03  4840   0.596E-01    0.101E-01
DAV:   7    -0.798620742729E+03   -0.34592E-04   -0.74546E-04  5216   0.131E-01    0.595E-02
DAV:   8    -0.798620727262E+03    0.15467E-04   -0.34774E-05  3784   0.716E-02    0.454E-02
DAV:   9    -0.798620692835E+03    0.34427E-04   -0.44469E-05  4544   0.464E-02    0.231E-02
DAV:  10    -0.798620676371E+03    0.16465E-04   -0.36086E-06  2320   0.336E-02    0.634E-03
DAV:  11    -0.798620676736E+03   -0.36502E-06   -0.12387E-06  1792   0.248E-02
   1 F= -.79862068E+03 E0= -.79862068E+03  d E =-.272653E-11
```

```
  FREE ENERGIE OF THE ION-ELECTRON SYSTEM (eV)
  ---------------------------------------------------
  free  energy   TOTEN  =      -798.62067674 eV

  energy  without entropy=     -798.62067674  energy(sigma->0) =     -798.62067674
 POSITION                                       TOTAL-FORCE (eV/Angst)
 -----------------------------------------------------------------------------------
     -3.70999    -10.75654      3.42827        -0.073729      0.042554     -0.049687
     -0.00000     -8.59900     10.35063         0.004454     -0.004741      0.014819
     -0.00000     -4.29950      3.41571        -0.004620     -0.000388      0.012361
      3.72348    -10.74875      3.41571         0.006270      0.000902      0.016692
     -0.00000    -12.89850      3.51921         0.031785     -0.004572     -0.029443
     -3.72348     -6.44925      3.51921        -0.018132     -0.016416     -0.041072
      3.72348     -6.44925      3.51921        -0.001514      0.000879     -0.016253
     -0.00000     -8.59900     -3.41571         0.013912      0.004289     -0.017395
      1.24213    -10.79427      5.24526        -0.004681      0.003225      0.001509
     -2.48134     -4.34502      5.24526         0.003642      0.011184      0.007470
      4.96561     -4.34502      5.24526        -0.002695      0.004828      0.004108
      1.24213     -6.49477     -1.68967         0.004028      0.001230      0.002565
     -2.52223     -8.57709      5.24526         0.017840     -0.001509      0.017936
      1.20125    -15.02634      5.24526         0.003110      0.002326      0.002016
      1.20125    -10.72684     -1.68967         0.005143      0.000858      0.004518
      4.92473     -8.57709      5.24526         0.004593     -0.001940      0.002252
     -2.44338    -12.87491      5.24526        -0.004124     -0.023087      0.028232
     -6.16686     -6.42565      5.24526        -0.004742     -0.001624      0.002308
      1.28010     -6.42565      5.24526        -0.002055     -0.004866      0.003397
     -2.44338     -8.57540     -1.68967        -0.006764     -0.002833      0.003933
     -4.96561    -12.85298      1.68967         0.007735      0.002797      0.012345
     -1.24213    -10.70323      8.62459         0.002019     -0.004854     -0.001348
     -1.24213     -6.40373      1.68967         0.001971     -0.003486     -0.001352
      2.48134    -12.85298      1.68967        -0.006667     -0.007240      0.001628
     -1.20125     -6.47117      8.62459        -0.005850      0.002875     -0.002599
     -4.92473     -8.62092      1.68967         0.021563     -0.013790      0.032068
      2.52223     -8.62092      1.68967        -0.005673      0.001294     -0.003388
     -1.20125     -2.17167      1.68967        -0.005713     -0.001774     -0.002650
     -1.28010    -10.77235      1.68967         0.010912      0.001749     -0.001246
      2.44338     -8.62260      8.62459         0.003464      0.003611      0.000219
      2.44338     -4.32310      1.68967         0.004453      0.003406     -0.001747
      6.16686    -10.77235      1.68967         0.000065      0.005113     -0.002196
 -----------------------------------------------------------------------------------
    total drift:                               -0.002870     -0.000388     -0.000366
```

## Frequencies at the wave vectors that the supercell holds, in THz

(0.500, 0.500, 0.500): 0.72 0.88 0.90 1.20 1.35 1.38 1.40 1.46 1.50 1.54 1.56 1.75 1.86 2.49 2.79 2.79 3.03 3.19 3.26 3.47 3.55 4.32 4.71 4.74

Further known sources of error: the phonons' missing dipole–dipole term.
